# A molecule's splitting by DFT for F1-1: Ti2Si3Se9O

Its self-consistent runs, the preliminary ones and those for corrections included. Energies and band edges depend on the cutoff and k-points, and different programs and functionals share no zero. A gap that is reported also takes in k-points off these meshes
| Program | Functional | Cutoff (eV) | Cell | Å³/atom | k-points | Energy (eV) | Band edges on its mesh (eV) | Pressure (GPa) | Largest force (eV/Å) |
| --- | --- | --- | --- | --- | --- | --- | --- | --- | --- |
| Our DFT code | r2scan | 500 | Ti4Si6O2Se18 | 23.927 | 9 | −113620.31851 | 6.9297 6.9892 | 0.534 | 0.0680 |
| Our DFT code | r2scan | 500 | Ti4Si6O2Se18 | 23.927 | 30 | −113620.31973 | 6.9360 6.9748 | 0.634 | 0.0014 |
| Our DFT code | r2scan | 500 | Ti4Si6O2Se18 | 23.927 | 48 | −113620.31988 | 6.9406 6.9706 | 0.633 | 0.0030 |
| Our DFT code | r2scan | 500 | Se36Ti8Si12O4 | 34.263 | 16 | −227238.80951 |  | 0.159 | 0.3187 |
| Our DFT code | r2scan | 500 | Se36Ti8Si12O4 | 34.263 | 16 | −227238.81577 |  | 0.158 | 0.3221 |
| Our DFT code | r2scan | 500 | Se36Ti8Si12O4 | 34.263 | 16 | −227238.81534 |  | 0.169 | 0.3186 |
| Our DFT code | r2scan | 500 | H2 | 975.000 | 1 | −31.89127 | −10.8019 0.0807 | 0.000 | 0.0089 |
| Our DFT code | r2scan | 500 | Se36Ti8Si12O4H2 | 33.158 | 10 | −227270.26233 |  | 0.249 | 0.2272 |
| Our DFT code | r2scan | 500 | Se36Ti8Si12O4 | 34.263 | 10 | −227238.82889 |  | 0.156 | 0.3226 |
| Our DFT code | r2scan | 500 | Se36Ti8Si12O4H2 | 33.158 | 10 | −227269.71773 |  | 0.227 | 0.3192 |
| Our DFT code | r2scan | 500 | Se36Ti8Si12O4 | 34.263 | 10 | −227238.82864 |  | 0.167 | 0.3192 |
| Our DFT code | r2scan | 500 | Se36Ti8Si12O4H2 | 33.158 | 10 | −227270.27574 |  | 0.310 | 0.2431 |
| Our DFT code | r2scan | 500 | Se36Ti8Si12O4H2 | 33.158 | 10 | −227270.27861 |  | 0.305 | 0.2500 |
| Our DFT code | r2scan | 500 | Se36Ti8Si12O4H2 | 33.158 | 10 | −227270.35904 |  | 0.303 | 0.4170 |
| Our DFT code | r2scan | 500 | Se36Ti8Si12O4H2 | 33.158 | 10 | −227270.72790 |  | 0.150 | 0.3249 |
| Our DFT code | r2scan | 500 | Se36Ti8Si12O4H2 | 33.158 | 10 | −227270.72508 |  | 0.151 | 0.3257 |
| Our DFT code | r2scan | 500 | Se36Ti8Si12O4H2 | 33.158 | 10 | −227270.71931 |  | 0.153 | 0.3268 |
| Our DFT code | r2scan | 500 | Se36Ti8Si12O4H2 | 33.158 | 10 | −227270.71868 |  | 0.157 | 0.3159 |
| Our DFT code | r2scan | 500 | Se36Ti8Si12O4H2 | 33.158 | 10 | −227270.70072 |  | 0.165 | 0.3331 |
| Our DFT code | r2scan | 500 | Se36Ti8Si12O4H2 | 33.158 | 10 | −227270.71983 |  | 0.153 | 0.3237 |
| Our DFT code | r2scan | 500 | Se36Ti8Si12O4H2 | 33.158 | 10 | −227270.72124 |  | 0.150 | 0.3372 |
| Our DFT code | r2scan | 500 | Se36Ti8Si12O4H2 | 33.158 | 10 | −227270.70242 |  | 0.163 | 0.3277 |
| Our DFT code | r2scan | 500 | Se36Ti8Si12O4H2 | 33.158 | 10 | −227270.98514 |  | 0.246 | 0.4100 |
| Our DFT code | r2scan | 500 | Se36Ti8Si12O4H2 | 33.158 | 20 | −227270.30108 |  | 0.298 | 0.2323 |
| Our DFT code | r2scan | 500 | Se36Ti8Si12O4 | 34.263 | 20 | −227238.81576 |  | 0.158 | 0.3221 |
| Our DFT code | r2scan | 500 | Se36Ti8Si12O4H2 | 33.158 | 20 | −227270.97184 |  | 0.248 | 0.4122 |
